# A search for the voltage window for F1-1: Na3Hg2HN6O19

Its self-consistent runs, the preliminary ones and those for corrections included. Energies and band edges depend on the cutoff and k-points, and different programs and functionals share no zero
| Program | Functional | Cutoff (eV) | Cell | Å³/atom | k-points | Energy (eV) | Pressure (GPa) | Largest force (eV/Å) |
| --- | --- | --- | --- | --- | --- | --- | --- | --- |
| VASP | r2scan+rvv10 (spin) | 500 | Hg8N16O48 | 12.807 | 5 | −836.30479 |  | 0.3047 |
| VASP | r2scan+rvv10 | 600 | Hg8N16O48 | 12.171 | 3 | −836.84717 | −0.007 | 0.0285 |
| VASP | r2scan+rvv10 | 600 | Hg8N16O48 | 12.171 | 12 | −836.84722 | −0.130 | 0.0300 |
| VASP | r2scan+rvv10 (spin) | 500 | Na2N2O6 | 12.126 | 10 | −69.59140 |  | 0.1791 |
| VASP | r2scan+rvv10 | 600 | Na2N2O6 | 11.753 | 5 | −69.64188 | 0.066 | 0.0076 |
| VASP | r2scan+rvv10 | 600 | Na2N2O6 | 11.753 | 28 | −69.64215 | −0.051 | 0.0074 |
| VASP | r2scan+rvv10 (spin) | 500 | Hg4H4N4O16 | 12.460 | 8 | −351.86076 |  | 0.2317 |
| VASP | r2scan+rvv10 | 600 | Hg4H4N4O16 | 11.598 | 6 | −352.13452 | 0.015 | 0.0344 |
| VASP | r2scan+rvv10 | 600 | Hg4H4N4O16 | 11.598 | 26 | −352.13470 | −0.122 | 0.0335 |
| VASP | r2scan+rvv10 (spin) | 500 | H24O12 | 7.553 | 6 | −189.25167 |  | 0.1471 |
| VASP | r2scan+rvv10 | 600 | H24O12 | 7.623 | 6 | −189.36404 | 0.038 | 0.0119 |
| VASP | r2scan+rvv10 | 600 | H24O12 | 7.623 | 16 | −189.36406 | −0.232 | 0.0119 |
| VASP | r2scan+rvv10 (spin) | 500 | Hg8N4O16 | 15.339 | 6 | −529.36354 |  | 0.2164 |
| VASP | r2scan+rvv10 | 600 | Hg8N4O16 | 14.704 | 6 | −529.59455 | 0.061 | 0.0296 |
| VASP | r2scan+rvv10 | 600 | Hg8N4O16 | 14.704 | 22 | −529.59378 | −0.003 | 0.0310 |
| VASP | r2scan+rvv10 (spin) | 500 | H8N8O24 | 12.476 | 8 | −256.80675 |  | 0.2641 |
| VASP | r2scan+rvv10 | 600 | H8N8O24 | 10.094 | 5 | −257.59922 | −0.019 | 0.0057 |
| VASP | r2scan+rvv10 | 600 | H8N8O24 | 10.116 | 6 | −257.59866 | −0.031 | 0.0077 |
| VASP | r2scan+rvv10 | 600 | H8N8O24 | 10.116 | 20 | −257.59879 | −0.241 | 0.0080 |
| VASP | r2scan+rvv10 (spin) | 500 | H12N4O16 | 9.776 | 8 | −192.44286 |  | 0.2572 |
| VASP | r2scan+rvv10 | 600 | H12N4O16 | 8.630 | 6 | −192.78768 | 0.089 | 0.0204 |
| VASP | r2scan+rvv10 | 600 | H12N4O16 | 8.630 | 20 | −192.78908 | −0.088 | 0.0211 |
| VASP | r2scan+rvv10 | 600 | O1H2 | 650.000 | 1 | −15.06426 | −0.002 | 0.0012 |
| VASP | r2scan+rvv10 | 600 | O1H2 | 650.000 | 1 | −15.06427 | −0.002 | 0.0012 |
